# Carrier masses: Ho2Re3H18, polymorph S10

The nominal charges in Ho2Re3H18 are Ho +3, Re +4 and H -1.

Band edges (VASP, r²SCAN without spin–orbit coupling; interpolated by BoltzTraP2)
| State | Share that it stands for at 300 K | k-points | Valence top (eV) | Conduction bottom (eV) | Gap (eV) | Fit's miss at held-out points (meV) |
| --- | --- | --- | --- | --- | --- | --- |
| S10 | 1.00 | 198 | 4.109 | 5.574 | 1.465 | 1.7 |

Effective masses at 300 K and a net doping of 10¹⁷ per cm³, in mₑ (BoltzTraP2; the conductivity mass is the harmonic mean of three perpendicular axes; k and [u v w], a lattice direction within 8°, refer to the cell that was run, which may be oblique and unlike the conventional one, and directions in round brackets are Cartesian in its frame; ± is the largest change with a tenth of the k-points left out)
| State | Carriers | Edge's character in the run that relaxed the cell | Edge at k | Valleys there, with spin | Band's width (eV) | Conductivity mass | Lightest | Heaviest | Density-of-states mass |
| --- | --- | --- | --- | --- | --- | --- | --- | --- | --- |
| S10 | holes | Re d 81% | (0, 0.5, 0) | 2 | 0.30 | 3.40 ± 0.10 | 1.6 along [1 2 0] | 13 along (−0.11, −0.08, 0.99) | 4.5 |
| S10 | electrons | Re d 64%, Ho d 22% | (0.167, −0.229, −0.333) | 4 | 0.30 | 2.20 ± 0.02 | 1.6 along (0.85, 0.50, 0.14) | 3.6 along (0.08, −0.40, 0.91) | 3.1 |

The undoped crystal, with the gap for atoms at rest as these bands have it
| State | T (K) | Gap (eV) | N_c (per cm³) | N_v (per cm³) | Carriers of each kind (per cm³) |
| --- | --- | --- | --- | --- | --- |
| S10 | 300 | 1.46 | 1.3×10²⁰ | 2.4×10²⁰ | 8.9×10⁷ |
| S10 | 600 | 1.46 | 5.0×10²⁰ | 6.8×10²⁰ | 4.1×10¹⁴ |
| S10 | 900 | 1.46 | 1.0×10²¹ | 1.2×10²¹ | 8.9×10¹⁶ |

The doped crystal at 300 K with one time between collisions (none for a conductivity mass over 3, and no Hall factor across an axis with such a mass)
| State | Carriers | Hall factor at 10¹⁷, for a field along the lightest, middle and heaviest axes |
| --- | --- | --- |
| S10 | electrons | none, none, 1.12 |

No mobility from the Boltzmann equation
For holes: The holes' conductivity mass is over 3 electron masses, so they would go only about an atomic spacing between collisions, and band transport doesn't describe them.
For electrons: It would need the static permittivity and the elastic constants of this cell from DFT.

Wall time and hardware
VASP, r²SCAN, the density and the bands at 198 k-points, with their fit; 46 atoms; 1777 s on 60 CPUs (Intel Xeon)
BoltzTraP2, four fits of the bands with their transport sums; 46 atoms; 16 s on 4 CPUs (AMD EPYC)
BoltzTraP2, one fit with the sums for the Hall factor; 46 atoms; 10 s on 16 CPUs (Intel Xeon)
